# More states and competing phases in DFT: Hf8GaMo4

DFT here is VASP in r²SCAN+rVV10.

S2, as DFT relaxed it:
C2; a 5.312, b 9.148, c 10.569, α 90.0, β 103.3, γ 90.0
Hf 4c 0.376 0.002 0.738
Hf 4c 0.380 0.670 0.743
Hf 4c 0.567 0.333 0.145
Hf 4c 0.777 0.869 0.579
Ga 2b 0.500 0.612 0.500
Mo 4c 0.752 0.085 0.000
Mo 2a 0.500 0.837 0.000
Mo 2b 0.500 0.127 0.500
Hf has 11 to 14 neighbours at 2.73–3.52 Å; Ga has 10 neighbours at 2.66–3.00 Å; Mo has 10 or 12 neighbours at 2.63–3.12 Å.

The relaxation of S2 on the coarser k-mesh, printed by the script:
step   energy/eV  volume/Å³  force/(eV/Å)  pressure/GPa  cycles
   1  -499.24721    253.576        0.1855        -2.169      22
   2  -499.29991     251.66        0.1213        -1.022      16
   3  -499.31306    248.925        0.0801         0.618      14
   4  -499.31657    249.842        0.0217         0.036      13
   5  -499.31626    250.092        0.0307         -0.05      18
   6  -499.31697     249.96        0.0034        -0.019      16

VASP's OSZICAR for S2, on the final 8×7×4 k-mesh:
       N       E                     dE             d eps       ncg     rms          rms(c)
DAV:   1    -0.505926435017E+03   -0.50593E+03   -0.29769E+01 32904   0.228E+01    0.977E+01
DAV:   2    -0.523707054031E+03   -0.17781E+02   -0.11424E+02 38720   0.376E+01    0.120E+02
DAV:   3    -0.500427915387E+03    0.23279E+02   -0.48362E+01 34512   0.208E+01    0.106E+02
DAV:   4    -0.505634647272E+03   -0.52067E+01   -0.79414E+00 33352   0.103E+01    0.481E+01
DAV:   5    -0.500929172787E+03    0.47055E+01   -0.19918E+01 38480   0.154E+01    0.144E+01
DAV:   6    -0.499767317816E+03    0.11619E+01   -0.59954E+00 36744   0.932E+00    0.102E+01
DAV:   7    -0.499867547394E+03   -0.10023E+00   -0.60275E-01 32032   0.282E+00    0.114E+01
DAV:   8    -0.499806860332E+03    0.60687E-01   -0.46315E-02 37544   0.915E-01    0.950E+00
DAV:   9    -0.499839346079E+03   -0.32486E-01   -0.12015E-02 37808   0.465E-01    0.933E+00
DAV:  10    -0.499622690807E+03    0.21666E+00   -0.58247E-01 37072   0.424E+00    0.113E+01
DAV:  11    -0.499492625373E+03    0.13007E+00   -0.55008E-01 36312   0.292E+00    0.166E+01
DAV:  12    -0.499478603965E+03    0.14021E-01   -0.17963E-01 31768   0.162E+00    0.154E+01
DAV:  13    -0.499408022481E+03    0.70581E-01   -0.83189E-02 37000   0.160E+00    0.102E+01
DAV:  14    -0.499380298557E+03    0.27724E-01   -0.46066E-02 37640   0.101E+00    0.663E+00
DAV:  15    -0.499365709891E+03    0.14589E-01   -0.71494E-02 37536   0.134E+00    0.318E+00
DAV:  16    -0.499367221228E+03   -0.15113E-02   -0.15097E-02 36224   0.598E-01    0.338E+00
DAV:  17    -0.499365090596E+03    0.21306E-02   -0.52902E-03 33264   0.371E-01    0.255E+00
DAV:  18    -0.499364833002E+03    0.25759E-03   -0.21385E-03 33992   0.175E-01    0.196E+00
DAV:  19    -0.499365107804E+03   -0.27480E-03   -0.11472E-03 35440   0.105E-01    0.150E+00
DAV:  20    -0.499364630708E+03    0.47710E-03   -0.11296E-03 34024   0.204E-01    0.766E-01
DAV:  21    -0.499364515300E+03    0.11541E-03   -0.61870E-04 37736   0.115E-01    0.476E-01
DAV:  22    -0.499364509042E+03    0.62578E-05   -0.13492E-04 31224   0.430E-02    0.209E-01
DAV:  23    -0.499364506322E+03    0.27198E-05   -0.89992E-05 34784   0.479E-02    0.918E-02
DAV:  24    -0.499364511573E+03   -0.52507E-05   -0.16392E-05 25832   0.199E-02    0.652E-02
DAV:  25    -0.499364508647E+03    0.29256E-05   -0.53065E-06 15944   0.171E-02
   1 F= -.49936451E+03 E0= -.49933765E+03  d E =-.537190E-01

S3, as DFT relaxed it:
P1; a 5.294, b 5.303, c 30.910, α 87.4, β 85.4, γ 60.1
Hf 0.181 0.355 0.915
Hf 0.521 0.696 0.912
Hf 0.812 0.323 0.753
Hf 0.496 0.994 0.714
Hf 0.952 0.944 0.858
Hf 0.826 0.031 0.951
Hf 0.145 0.658 0.754
Hf 0.453 0.962 0.806
Hf 0.888 0.332 0.579
Hf 0.223 0.665 0.579
Hf 0.921 0.888 0.421
Hf 0.600 0.568 0.382
Hf 0.606 0.003 0.527
Hf 0.536 0.997 0.618
Hf 0.263 0.226 0.418
Hf 0.644 0.484 0.474
Hf 0.999 0.896 0.245
Hf 0.339 0.233 0.248
Hf 0.102 0.355 0.087
Hf 0.784 0.023 0.048
Hf 0.771 0.495 0.192
Hf 0.644 0.572 0.284
Hf 0.438 0.688 0.086
Hf 0.783 0.020 0.139
Ga 0.936 0.465 0.833
Ga 0.114 0.509 0.500
Ga 0.264 0.522 0.166
Mo 0.017 0.994 0.666
Mo 0.811 0.522 0.000
Mo 0.308 0.526 0.000
Mo 0.447 0.435 0.837
Mo 0.129 0.562 0.333
Mo 0.517 0.494 0.666
Mo 0.016 0.495 0.666
Mo 0.143 0.997 0.496
Mo 0.308 0.022 0.000
Mo 0.632 0.063 0.333
Mo 0.125 0.066 0.333
Mo 0.292 0.009 0.169
Hf has 11 to 15 neighbours at 2.71–3.66 Å; Ga has 10 neighbours at 2.64–3.00 Å; Mo has 10 or 12 neighbours at 2.62–3.13 Å.

The relaxation of S3 on the coarser k-mesh, printed by the script:
step    energy/eV  volume/Å³  force/(eV/Å)  pressure/GPa  cycles
   1  -1497.77995    760.625        0.2247        -2.298       5
   2  -1497.77998    760.625        0.2259        -2.289      63
   3  -1497.89669    748.289         0.098         0.068      19
   4  -1497.91217    747.546        0.1632         0.206      19
   5  -1497.92463    747.202        0.1901         0.347      21
   6  -1497.94767    748.447         0.128          0.15      17
   7   -1497.9653    749.967        0.1296        -0.138      21
   8  -1497.96669    750.248        0.1288        -0.245      18
   9  -1497.97438    749.367        0.1041        -0.047      17
  10  -1497.97571    748.416         0.106         0.103      18
  11  -1497.98135    748.814        0.0629           0.1      19
  12  -1497.98225    749.493        0.0444        -0.111       5
  13   -1497.9839    749.122        0.0171         0.014      15
  14  -1498.03891    749.122        0.0869         0.062      84
  15  -1498.04016    749.385        0.0603         0.098      15
  16   -1498.0399    749.865        0.0736        -0.029      19
  17  -1498.04383    749.714        0.0222        -0.011      15

VASP's OSZICAR for S3, on the final 7×7×1 k-mesh:
       N       E                     dE             d eps       ncg     rms          rms(c)
DAV:   1    -0.149812421932E+04   -0.14981E+04   -0.12571E-03 20430   0.139E-01    0.166E-01
DAV:   2    -0.149812415782E+04    0.61502E-04   -0.41988E-04 19485   0.400E-02    0.178E-01
DAV:   3    -0.149812415308E+04    0.47405E-05   -0.63970E-05 18015   0.130E-02    0.185E-01
DAV:   4    -0.149812419524E+04   -0.42165E-04   -0.22982E-05 11250   0.122E-02    0.200E-01
DAV:   5    -0.149812409995E+04    0.95298E-04   -0.38912E-04 16815   0.409E-02    0.126E-01
DAV:   6    -0.149812410542E+04   -0.54718E-05   -0.42207E-05 15600   0.123E-02
   1 F= -.14981241E+04 E0= -.14980437E+04  d E =-.160793E+00

S4, as DFT relaxed it:
P-1; a 8.410, b 11.781, c 11.812, α 89.0, β 69.5, γ 69.3
Hf 2i 0.443 0.676 0.432
Hf 2i 0.444 0.850 0.603
Hf 2i 0.790 0.927 0.865
Hf 2i 0.796 0.738 0.673
Hf 2i 0.208 0.886 0.324
Hf 2i 0.591 0.885 0.319
Hf 2i 0.204 0.073 0.512
Hf 2i 0.411 0.930 0.868
Hf 2i 0.454 0.348 0.097
Hf 2i 0.893 0.649 0.907
Hf 2i 0.797 0.425 0.362
Hf 2i 0.802 0.234 0.173
Hf 2i 0.212 0.383 0.819
Hf 2i 0.591 0.378 0.819
Hf 2i 0.202 0.583 0.015
Hf 2i 0.406 0.433 0.365
Ga 2i 0.923 0.143 0.395
Ga 2i 0.461 0.162 0.916
Mo 2i 0.892 0.315 0.567
Mo 2i 0.893 0.988 0.237
Mo 2i 0.226 0.318 0.569
Mo 2i 0.002 0.246 0.748
Mo 1a 0.000 0.000 0.000
Mo 2i 0.882 0.821 0.070
Mo 2i 0.890 0.486 0.738
Mo 2i 0.225 0.824 0.072
Mo 1g 0.000 0.500 0.500
Hf has 11 to 13 neighbours at 2.76–3.35 Å; Ga has 12 neighbours at 2.76–3.19 Å; Mo has 12 neighbours at 2.61–3.09 Å.

The relaxation of S4 on the coarser k-mesh, printed by the script:
step    energy/eV  volume/Å³  force/(eV/Å)  pressure/GPa  cycles
   1   -1997.0586   1030.127        0.2302        -1.879      21
   2  -1997.17258   1016.695        0.0929         0.125      13
   3  -1997.16769   1016.997        0.1429         0.096       5
   4  -1997.17597   1017.666        0.0155         0.013      24

VASP's OSZICAR for S4, on the final 5×3×3 k-mesh:
       N       E                     dE             d eps       ncg     rms          rms(c)
DAV:   1    -0.203119280449E+04   -0.20312E+04   -0.18317E+02 28932   0.295E+01    0.241E+02
DAV:   2    -0.205985832738E+04   -0.28666E+02   -0.53449E+02 29868   0.643E+01    0.247E+02
DAV:   3    -0.198882083356E+04    0.71037E+02   -0.23755E+02 30288   0.293E+01    0.202E+02
DAV:   4    -0.204496701296E+04   -0.56146E+02   -0.25938E+02 29520   0.405E+01    0.184E+02
DAV:   5    -0.199336128709E+04    0.51606E+02   -0.17307E+02 30480   0.377E+01    0.816E+01
DAV:   6    -0.199725339025E+04   -0.38921E+01   -0.33139E+01 25212   0.106E+01    0.561E+01
DAV:   7    -0.199739325531E+04   -0.13987E+00   -0.36898E+00 29748   0.401E+00    0.341E+01
DAV:   8    -0.199729899077E+04    0.94265E-01   -0.54835E-01 28500   0.185E+00    0.179E+01
DAV:   9    -0.199728845021E+04    0.10541E-01   -0.80596E-02 29196   0.773E-01    0.132E+01
DAV:  10    -0.199728064290E+04    0.78073E-02   -0.15477E-02 29112   0.331E-01    0.136E+01
DAV:  11    -0.199727303443E+04    0.76085E-02   -0.10399E-01 28788   0.971E-01    0.151E+01
DAV:  12    -0.199724533857E+04    0.27696E-01   -0.15092E-01 29280   0.129E+00    0.727E+00
DAV:  13    -0.199724121327E+04    0.41253E-02   -0.43956E-02 26640   0.634E-01    0.397E+00
DAV:  14    -0.199724196991E+04   -0.75665E-03   -0.73762E-03 28452   0.178E-01    0.322E+00
DAV:  15    -0.199724198795E+04   -0.18035E-04   -0.51145E-04 23304   0.564E-02    0.315E+00
DAV:  16    -0.199724189087E+04    0.97076E-04   -0.15985E-04 22188   0.291E-02    0.271E+00
DAV:  17    -0.199724164647E+04    0.24440E-03   -0.16909E-03 28320   0.104E-01    0.662E-01
DAV:  18    -0.199724160148E+04    0.44989E-04   -0.83499E-04 25392   0.102E-01    0.395E-01
DAV:  19    -0.199724163576E+04   -0.34275E-04   -0.31830E-04 22752   0.629E-02    0.410E-01
DAV:  20    -0.199724165410E+04   -0.18339E-04   -0.98516E-05 20628   0.346E-02    0.333E-01
DAV:  21    -0.199724164742E+04    0.66792E-05   -0.23973E-05 13476   0.257E-02
   1 F= -.19972416E+04 E0= -.19971509E+04  d E =-.181567E+00

S16, as DFT relaxed it:
P1; a 5.255, b 5.259, c 31.341, α 91.2, β 90.9, γ 119.6
Hf 0.437 0.101 0.074
Hf 0.780 0.759 0.074
Hf 0.210 0.865 0.257
Hf 0.884 0.206 0.294
Hf 0.102 0.423 0.043
Hf 0.544 0.532 0.257
Hf 0.503 0.485 0.158
Hf 0.838 0.157 0.206
Hf 0.166 0.823 0.158
Hf 0.242 0.903 0.425
Hf 0.583 0.564 0.429
Hf 0.827 0.988 0.584
Hf 0.002 0.327 0.483
Hf 0.898 0.221 0.391
Hf 0.168 0.655 0.584
Hf 0.491 0.328 0.538
Hf 0.877 0.033 0.751
Hf 0.203 0.684 0.751
Hf 0.408 0.068 0.906
Hf 0.080 0.402 0.945
Hf 0.551 0.371 0.802
Hf 0.531 0.349 0.713
Hf 0.733 0.717 0.906
Hf 0.061 0.383 0.856
Ga 0.980 0.815 0.507
Ga 0.056 0.877 0.828
Ga 0.556 0.877 0.829
Mo 0.917 0.238 0.126
Mo 0.393 0.715 0.342
Mo 0.590 0.411 0.992
Mo 0.089 0.911 0.992
Mo 0.504 0.328 0.623
Mo 0.019 0.839 0.667
Mo 0.395 0.219 0.342
Mo 0.895 0.716 0.342
Mo 0.495 0.845 0.502
Mo 0.591 0.912 0.991
Mo 0.019 0.339 0.666
Mo 0.519 0.838 0.667
Hf has 11 to 15 neighbours at 2.54–3.61 Å; Ga has 10 neighbours at 2.63–3.02 Å; Mo has 8 to 12 neighbours at 2.54–3.29 Å.

The relaxation of S16 on the coarser k-mesh, printed by the script:
step    energy/eV  volume/Å³  force/(eV/Å)  pressure/GPa  cycles
   1  -1497.48051    764.011        0.3596        -2.281      47
   2  -1497.59782    752.351        0.2317        -0.007      21
   3  -1497.60592    749.773         0.139         0.496      58
   4  -1497.60702    751.904        0.2766         0.066      26
   5  -1497.58963    754.668        0.2002        -0.493      22
   6  -1497.62177    752.405        0.1219         0.066      19
   7   -1497.6217    752.405         0.117        -0.019      53
   8  -1497.61404    752.048        0.1358         0.071      19
   9   -1497.6243    752.408        0.0679        -0.043      37
  10  -1497.62482    752.157        0.0412         0.029      21
  11  -1497.62529    752.279        0.0157          0.03      21

VASP's OSZICAR for S16, on the final 7×7×1 k-mesh:
       N       E                     dE             d eps       ncg     rms          rms(c)
DAV:   1     0.722031513930E+04    0.72203E+04   -0.30482E+05 15030   0.205E+03
DAV:   2    -0.443873075913E+03   -0.76642E+04   -0.74134E+04 21255   0.872E+02
DAV:   3    -0.161266651511E+04   -0.11688E+04   -0.11242E+04 22500   0.330E+02
DAV:   4    -0.171200154928E+04   -0.99335E+02   -0.92684E+02 24735   0.974E+01
DAV:   5    -0.172005940862E+04   -0.80579E+01   -0.75540E+01 24300   0.220E+01
DAV:   6    -0.172118909301E+04   -0.11297E+01   -0.10876E+01 26205   0.589E+00    0.452E+02
DAV:   7    -0.150666516836E+04    0.21452E+03   -0.23049E+01 21135   0.196E+01    0.462E+02
DAV:   8    -0.165270671733E+04   -0.14604E+03   -0.29162E+02 24270   0.432E+01    0.735E+02
DAV:   9    -0.161325115588E+04    0.39456E+02   -0.96253E+02 24300   0.110E+02    0.139E+02
DAV:  10    -0.149682485208E+04    0.11643E+03   -0.35994E+02 21855   0.370E+01    0.945E+01
DAV:  11    -0.150469878109E+04   -0.78739E+01   -0.28331E+01 20385   0.106E+01    0.101E+02
DAV:  12    -0.150474522008E+04   -0.46439E-01   -0.30765E+00 23295   0.348E+00    0.890E+01
DAV:  13    -0.150362904055E+04    0.11162E+01   -0.78175E-01 23535   0.136E+00    0.835E+01
DAV:  14    -0.150021945826E+04    0.34096E+01   -0.96514E+00 24015   0.511E+00    0.388E+01
DAV:  15    -0.149933560518E+04    0.88385E+00   -0.70172E+00 24210   0.422E+00    0.278E+01
DAV:  16    -0.149899711095E+04    0.33849E+00   -0.18001E+00 22320   0.250E+00    0.214E+01
DAV:  17    -0.149889767027E+04    0.99441E-01   -0.21664E-01 23940   0.102E+00    0.162E+01
DAV:  18    -0.149884376243E+04    0.53908E-01   -0.34767E-02 24975   0.400E-01    0.161E+01
DAV:  19    -0.149863748116E+04    0.20628E+00   -0.94489E-02 21870   0.666E-01    0.105E+01
DAV:  20    -0.149779326979E+04    0.84421E+00   -0.36441E+00 20250   0.521E+00    0.569E+00
DAV:  21    -0.149783493701E+04   -0.41667E-01   -0.26801E-01 24405   0.140E+00    0.151E+01
DAV:  22    -0.149780972582E+04    0.25211E-01   -0.40699E-02 22440   0.508E-01    0.842E+00
DAV:  23    -0.149781265432E+04   -0.29285E-02   -0.64228E-03 23040   0.157E-01    0.940E+00
DAV:  24    -0.149778738117E+04    0.25273E-01   -0.66645E-02 22560   0.505E-01    0.417E+00
DAV:  25    -0.149778726952E+04    0.11165E-03   -0.66736E-02 21720   0.652E-01    0.393E+00
DAV:  26    -0.149779122863E+04   -0.39591E-02   -0.14663E-02 23130   0.291E-01    0.343E+00
DAV:  27    -0.149778905424E+04    0.21744E-02   -0.40985E-03 21345   0.162E-01    0.315E+00
DAV:  28    -0.149778834338E+04    0.71086E-03   -0.28530E-03 24000   0.112E-01    0.302E+00
DAV:  29    -0.149778749389E+04    0.84949E-03   -0.13319E-03 22230   0.995E-02    0.264E+00
DAV:  30    -0.149778672431E+04    0.76958E-03   -0.23620E-03 21945   0.130E-01    0.205E+00
DAV:  31    -0.149778635316E+04    0.37114E-03   -0.88900E-04 22830   0.721E-02    0.157E+00
DAV:  32    -0.149778632478E+04    0.28380E-04   -0.21482E-04 20730   0.309E-02    0.158E+00
DAV:  33    -0.149778620036E+04    0.12442E-03   -0.13080E-04 18060   0.323E-02    0.128E+00
DAV:  34    -0.149778605919E+04    0.14118E-03   -0.34864E-04 22020   0.471E-02    0.860E-01
DAV:  35    -0.149778601322E+04    0.45966E-04   -0.82028E-05 18195   0.240E-02    0.680E-01
DAV:  36    -0.149778599124E+04    0.21977E-04   -0.26948E-05 11205   0.150E-02    0.636E-01
DAV:  37    -0.149778589690E+04    0.94341E-04   -0.21789E-04 20760   0.322E-02    0.334E-01
DAV:  38    -0.149778588568E+04    0.11222E-04   -0.37390E-05 14115   0.165E-02
   1 F= -.14977859E+04 E0= -.14977137E+04  d E =-.144339E+00

S26, as DFT relaxed it:
C2/m; a 17.372, b 3.350, c 16.979, α 90.0, β 90.4, γ 90.0
Hf 4i 0.681 0.000 0.977
Hf 4i 0.922 0.000 0.130
Hf 4i 0.969 0.000 0.307
Hf 4i 0.781 0.000 0.346
Hf 2b 0.000 0.500 0.000
Hf 4i 0.647 0.500 0.280
Hf 4i 0.735 0.000 0.158
Hf 4i 0.682 0.500 0.463
Hf 2c 0.000 0.000 0.500
Ga 4i 0.895 0.500 0.420
Mo 4i 0.575 0.000 0.390
Mo 4i 0.848 0.500 0.236
Mo 4i 0.608 0.500 0.090
Mo 4i 0.545 0.000 0.188
Hf has 12 to 14 neighbours at 2.76–3.35 Å; Ga has 8 neighbours at 2.82–2.92 Å; Mo has 8 to 10 neighbours at 2.60–3.32 Å.

The relaxation of S26 on the coarser k-mesh, printed by the script:
step   energy/eV  volume/Å³  force/(eV/Å)  pressure/GPa  cycles
   1  -998.20673    500.082        0.2609        -1.925      55
   2   -998.2684     493.81        0.0634         0.153      15
   3  -998.27017    493.962        0.0086         0.054      22
   4   -998.2577    493.962        0.1156        -0.003      34
   5  -998.26285    493.977        0.0168         0.077      20

VASP's OSZICAR for S26, on the final 10×4×2 k-mesh:
       N       E                     dE             d eps       ncg     rms          rms(c)
DAV:   1    -0.120738184646E+04   -0.12074E+04   -0.28498E+02 28770   0.623E+01    0.242E+02
DAV:   2    -0.272174900000E+04   -0.15144E+04   -0.20112E+04 30870   0.164E+02    0.363E+02
DAV:   3    -0.135343551125E+04    0.13683E+04   -0.20123E+03 27675   0.159E+02    0.322E+02
DAV:   4    -0.100444776738E+04    0.34899E+03   -0.80067E+02 29250   0.774E+01    0.192E+02
DAV:   5    -0.124766933590E+04   -0.24322E+03   -0.39333E+03 30795   0.812E+01    0.189E+02
DAV:   6    -0.128514263605E+04   -0.37473E+02   -0.16705E+03 27480   0.808E+01    0.182E+02
DAV:   7    -0.120709454855E+04    0.78048E+02   -0.35508E+02 28650   0.493E+01    0.166E+02
DAV:   8    -0.112081096172E+04    0.86284E+02   -0.10007E+02 27690   0.300E+01    0.127E+02
DAV:   9    -0.988513318045E+03    0.13230E+03   -0.18296E+02 30105   0.363E+01    0.582E+01
DAV:  10    -0.100615627266E+04   -0.17643E+02   -0.79561E+01 27045   0.189E+01    0.639E+01
DAV:  11    -0.100047892927E+04    0.56773E+01   -0.21616E+01 26505   0.102E+01    0.405E+01
DAV:  12    -0.999166799451E+03    0.13121E+01   -0.54654E+00 26505   0.633E+00    0.240E+01
DAV:  13    -0.998504064777E+03    0.66273E+00   -0.76692E+00 25455   0.557E+00    0.345E+01
DAV:  14    -0.998746231766E+03   -0.24217E+00   -0.27545E+00 25620   0.441E+00    0.262E+01
DAV:  15    -0.999716896448E+03   -0.97066E+00   -0.85678E+00 26625   0.592E+00    0.310E+01
DAV:  16    -0.998670827804E+03    0.10461E+01   -0.12800E+00 25125   0.367E+00    0.194E+01
DAV:  17    -0.998549883987E+03    0.12094E+00   -0.43050E-01 27090   0.189E+00    0.162E+01
DAV:  18    -0.998680437948E+03   -0.13055E+00   -0.11564E-01 28110   0.123E+00    0.181E+01
DAV:  19    -0.998488587725E+03    0.19185E+00   -0.18891E-01 25815   0.142E+00    0.132E+01
DAV:  20    -0.998422707720E+03    0.65880E-01   -0.12016E-01 27390   0.734E-01    0.996E+00
DAV:  21    -0.998454553655E+03   -0.31846E-01   -0.58514E-02 26745   0.819E-01    0.972E+00
DAV:  22    -0.998502057986E+03   -0.47504E-01   -0.46719E-02 28920   0.584E-01    0.977E+00
DAV:  23    -0.998488142022E+03    0.13916E-01   -0.60087E-03 24030   0.199E-01    0.921E+00
DAV:  24    -0.998473759946E+03    0.14382E-01   -0.31446E-03 26685   0.153E-01    0.881E+00
DAV:  25    -0.998452347323E+03    0.21413E-01   -0.11713E-02 26700   0.339E-01    0.871E+00
DAV:  26    -0.998389088323E+03    0.63259E-01   -0.27827E-02 26850   0.370E-01    0.581E+00
DAV:  27    -0.998397341971E+03   -0.82536E-02   -0.39940E-03 26385   0.198E-01    0.520E+00
DAV:  28    -0.998396299349E+03    0.10426E-02   -0.43978E-04 26655   0.567E-02    0.517E+00
DAV:  29    -0.998395009375E+03    0.12900E-02   -0.59839E-05 20865   0.196E-02    0.512E+00
DAV:  30    -0.998393243073E+03    0.17663E-02   -0.40878E-05 16545   0.176E-02    0.504E+00
DAV:  31    -0.998385551167E+03    0.76919E-02   -0.13044E-03 26250   0.102E-01    0.446E+00
DAV:  32    -0.998364580243E+03    0.20971E-01   -0.91019E-03 26385   0.250E-01    0.273E+00
DAV:  33    -0.998346492959E+03    0.18087E-01   -0.10639E-02 28380   0.244E-01    0.158E+00
DAV:  34    -0.998336734014E+03    0.97589E-02   -0.83910E-03 27015   0.203E-01    0.875E-01
DAV:  35    -0.998335088764E+03    0.16452E-02   -0.22896E-03 27405   0.105E-01    0.710E-01
DAV:  36    -0.998334375288E+03    0.71348E-03   -0.26800E-04 24885   0.415E-02    0.674E-01
DAV:  37    -0.998334389500E+03   -0.14212E-04   -0.35052E-05 19905   0.172E-02    0.679E-01
DAV:  38    -0.998334461098E+03   -0.71598E-04   -0.46895E-06 13980   0.104E-02    0.682E-01
DAV:  39    -0.998332845254E+03    0.16158E-02   -0.69301E-04 25260   0.645E-02    0.811E-01
DAV:  40    -0.998333205399E+03   -0.36015E-03   -0.22466E-04 27675   0.521E-02    0.952E-01
DAV:  41    -0.998333929223E+03   -0.72382E-03   -0.10670E-04 18765   0.246E-02    0.910E-01
DAV:  42    -0.998331406980E+03    0.25222E-02   -0.15016E-03 24765   0.927E-02    0.838E-01
DAV:  43    -0.998330615639E+03    0.79134E-03   -0.91724E-04 25905   0.612E-02    0.977E-01
DAV:  44    -0.998330648860E+03   -0.33222E-04   -0.13499E-04 21660   0.300E-02    0.874E-01
DAV:  45    -0.998330584543E+03    0.64317E-04   -0.14130E-05 14865   0.138E-02    0.851E-01
DAV:  46    -0.998330513685E+03    0.70858E-04   -0.16162E-05 14535   0.128E-02    0.847E-01
DAV:  47    -0.998330082200E+03    0.43149E-03   -0.13540E-03 25260   0.814E-02    0.670E-01
DAV:  48    -0.998330106155E+03   -0.23955E-04   -0.22274E-04 24375   0.416E-02    0.533E-01
DAV:  49    -0.998330108317E+03   -0.21623E-05   -0.15330E-05 15420   0.173E-02
   1 F= -.99833011E+03 E0= -.99826286E+03  d E =-.134488E+00

S123, as DFT relaxed it:
I4mm; a 3.207, b 3.207, c 48.540, α 90.0, β 90.0, γ 90.0
Hf 2a 0.000 0.000 0.008
Hf 2a 0.500 0.500 0.052
Hf 2a 0.000 0.000 0.155
Hf 2a 0.500 0.500 0.259
Hf 2a 0.000 0.000 0.301
Hf 2a 0.000 0.000 0.375
Hf 2a 0.500 0.500 0.418
Hf 2a 0.000 0.000 0.464
Ga 2a 0.500 0.500 0.338
Mo 2a 0.000 0.000 0.089
Mo 2a 0.500 0.500 0.118
Mo 2a 0.500 0.500 0.192
Mo 2a 0.000 0.000 0.222
Hf has 12 to 14 neighbours at 2.88–3.57 Å; Ga has 8 neighbours at 2.88–2.89 Å; Mo has 13 neighbours at 2.68–3.22 Å.

The relaxation of S123 on the coarser k-mesh, printed by the script:
step   energy/eV  volume/Å³  force/(eV/Å)  pressure/GPa  cycles
   1  -498.85652    252.759         0.277        -1.686      10
   2  -498.88301    249.493        0.0782         0.096      33
   3  -498.88351    249.632        0.0224         0.064      33
   4  -498.88368    249.717        0.0056        -0.019      26
   5  -498.87286    249.717        0.0967        -0.112      31
   6  -498.87564    249.606        0.0221        -0.021      23
   7  -498.87549    249.516        0.0084         0.071      28
   8  -498.87565    249.593        0.0059         0.022      27

VASP's OSZICAR for S123, on the final 10×10×2 k-mesh:
       N       E                     dE             d eps       ncg     rms          rms(c)
DAV:   1    -0.498904166225E+03   -0.49890E+03   -0.89392E-04 16047   0.558E-02    0.106E-01
DAV:   2    -0.498904198689E+03   -0.32465E-04   -0.35780E-04 13734   0.721E-02    0.106E-01
DAV:   3    -0.498904285185E+03   -0.86496E-04   -0.91646E-04 13527   0.871E-02    0.122E-01
DAV:   4    -0.498904142708E+03    0.14248E-03   -0.48735E-04 11529   0.467E-02    0.101E-01
DAV:   5    -0.498904159881E+03   -0.17173E-04   -0.51005E-05  9927   0.211E-02    0.100E-01
DAV:   6    -0.498904167787E+03   -0.79064E-05   -0.15759E-04  9684   0.301E-02    0.101E-01
DAV:   7    -0.498904157492E+03    0.10295E-04   -0.68741E-05  9597   0.194E-02    0.933E-02
DAV:   8    -0.498904222336E+03   -0.64844E-04   -0.28189E-04 13455   0.656E-02    0.767E-02
DAV:   9    -0.498904136487E+03    0.85849E-04   -0.23152E-04 14310   0.582E-02    0.349E-02
DAV:  10    -0.498904140470E+03   -0.39823E-05   -0.30640E-05 12213   0.141E-02    0.252E-02
DAV:  11    -0.498904141123E+03   -0.65281E-06   -0.14413E-06  8172   0.695E-03
   1 F= -.49890414E+03 E0= -.49887567E+03  d E =-.569424E-01

Hf3Ga2, as DFT relaxed it:
P4/mbm; a 7.183, b 7.183, c 3.662, α 90.0, β 90.0, γ 90.0
Hf 2a 0.000 0.000 0.000
Hf 4h 0.176 0.676 0.500
Ga 4g 0.376 0.876 0.000
Hf has 14 or 17 neighbours at 2.74–3.75 Å; Ga has 9 neighbours at 2.51–2.85 Å.

The relaxation of Hf3Ga2 on the coarser k-mesh, printed by the script:
step   energy/eV  volume/Å³  force/(eV/Å)  pressure/GPa  cycles
   1  -334.29617    189.781        0.0813        -0.707      11
   2  -334.30336    188.948        0.0439         0.037      10
   3  -334.30482    188.766        0.0045         0.087      15
   4  -334.30528    188.931        0.0011        -0.026      15

VASP's OSZICAR for Hf3Ga2, on the final 9×5×5 k-mesh:
       N       E                     dE             d eps       ncg     rms          rms(c)
DAV:   1    -0.334356047998E+03   -0.33436E+03   -0.77759E+00  5368   0.140E+01    0.103E+02
DAV:   2    -0.334320627656E+03    0.35420E-01   -0.62687E-01  7768   0.436E+00    0.671E+01
DAV:   3    -0.334329489963E+03   -0.88623E-02   -0.17865E-01  7048   0.206E+00    0.228E+00
DAV:   4    -0.334323517814E+03    0.59721E-02   -0.38306E-02  6928   0.137E+00    0.148E+00
DAV:   5    -0.334322408667E+03    0.11091E-02   -0.62412E-03  7232   0.346E-01    0.836E-01
DAV:   6    -0.334322248234E+03    0.16043E-03   -0.75420E-04  7176   0.115E-01    0.593E-01
DAV:   7    -0.334322225846E+03    0.22388E-04   -0.10523E-04  7144   0.392E-02    0.192E-01
DAV:   8    -0.334322213021E+03    0.12825E-04   -0.10389E-05  5096   0.163E-02    0.637E-02
DAV:   9    -0.334322221594E+03   -0.85725E-05   -0.29806E-06  4296   0.831E-03    0.227E-02
DAV:  10    -0.334322218797E+03    0.27970E-05   -0.72516E-07  3752   0.655E-03
   1 F= -.33432222E+03 E0= -.33429319E+03  d E =-.580557E-01

Hf3Ga3Mo2, as DFT relaxed it:
P63/mcm; a 7.785, b 7.785, c 5.281, α 90.0, β 90.0, γ 120.0
Hf 6g 0.000 0.749 0.750
Ga 6g 0.601 0.601 0.750
Mo 4d 0.333 0.667 0.500
Hf has 15 neighbours at 2.72–3.39 Å; Ga has 9 neighbours at 2.72–2.88 Å; Mo has 14 neighbours at 2.64–3.25 Å.

The relaxation of Hf3Ga3Mo2 on the coarser k-mesh, printed by the script:
step   energy/eV  volume/Å³  force/(eV/Å)  pressure/GPa  cycles
   1  -465.28954    278.725        0.2385        -1.198      14
   2   -465.3175    276.796        0.0545         0.184      11
   3   -465.3186    276.986        0.0053         0.096      13
   4  -465.31842    277.184        0.0016        -0.107      14
   5  -465.31861    277.081        0.0041         0.542      13
   6  -465.31832    277.167        0.0005        -0.086      15

VASP's OSZICAR for Hf3Ga3Mo2, on the final 6×5×5 k-mesh:
       N       E                     dE             d eps       ncg     rms          rms(c)
DAV:   1    -0.465349895607E+03   -0.46535E+03   -0.88102E+00  5656   0.131E+01    0.970E+01
DAV:   2    -0.465357531727E+03   -0.76361E-02   -0.92522E-01  8104   0.436E+00    0.674E+01
DAV:   3    -0.465424172701E+03   -0.66641E-01   -0.37636E-01  7408   0.260E+00    0.744E+00
DAV:   4    -0.465421789541E+03    0.23832E-02   -0.50272E-01  7680   0.275E+00    0.202E+00
DAV:   5    -0.465361254068E+03    0.60535E-01   -0.13485E-01  7544   0.155E+00    0.188E+00
DAV:   6    -0.465367631325E+03   -0.63773E-02   -0.31989E-02  8056   0.488E-01    0.286E+00
DAV:   7    -0.465367060030E+03    0.57129E-03   -0.38172E-03  8184   0.219E-01    0.153E+00
DAV:   8    -0.465366648702E+03    0.41133E-03   -0.69045E-04  7448   0.843E-02    0.720E-01
DAV:   9    -0.465366453183E+03    0.19552E-03   -0.51256E-04  6832   0.465E-02    0.439E-01
DAV:  10    -0.465366471906E+03   -0.18723E-04   -0.82720E-05  5736   0.287E-02    0.196E-01
DAV:  11    -0.465366518345E+03   -0.46439E-04   -0.76987E-05  6208   0.200E-02    0.159E-01
DAV:  12    -0.465366487549E+03    0.30796E-04   -0.10888E-05  4592   0.119E-02    0.213E-02
DAV:  13    -0.465366477903E+03    0.96461E-05   -0.37134E-06  3680   0.733E-03    0.413E-02
DAV:  14    -0.465366480498E+03   -0.25955E-05   -0.96784E-07  3224   0.610E-03
   1 F= -.46536648E+03 E0= -.46534465E+03  d E =-.436584E-01

Further known sources of error: the mesh of k-points or wave vectors.
